# A pull to the peak of the stress for F2-1: TiSi3PbSe9

Its self-consistent runs, the preliminary ones and those for corrections included. Energies and band edges depend on the cutoff and k-points, and different programs and functionals share no zero. A gap that is reported also takes in k-points off these meshes
| Program | Functional | Cutoff (eV) | Cell | Å³/atom | k-points | Energy (eV) | Band edges on its mesh (eV) | Pressure (GPa) | Largest force (eV/Å) |
| --- | --- | --- | --- | --- | --- | --- | --- | --- | --- |
| Our DFT code | r2scan+rvv10 | 500 | Pb4Ti4Si12Se36 | 26.512 | 10 | −262549.63658 | 6.0537 6.8892 | −0.001 | 0.0016 |
| Our DFT code | r2scan+rvv10 | 500 | Pb4Ti4Si12Se36 | 26.512 | 20 | −262549.63538 | 6.0561 6.8883 | −0.000 | 0.0015 |
| Our DFT code | r2scan+rvv10 | 500 | Pb4Ti4Si12Se36 | 26.512 | 19 | −262549.63509 | 6.0561 6.8888 | −0.000 | 0.0014 |
| Our DFT code | r2scan+rvv10 | 500 | Pb4Ti4Si12Se36 | 26.628 | 14 | −262549.60557 | 5.9757 6.8380 | −0.181 | 0.0019 |
| Our DFT code | r2scan+rvv10 | 500 | Pb4Ti4Si12Se36 | 26.895 | 14 | −262549.59467 | 5.8407 6.7152 | −0.339 | 0.0006 |
| Our DFT code | r2scan+rvv10 | 500 | Pb4Ti4Si12Se36 | 26.895 | 14 | −262549.59312 | 5.8382 6.7127 | −0.364 | 0.0014 |
| Our DFT code | r2scan+rvv10 | 500 | Pb4Ti4Si12Se36 | 26.627 | 14 | −262549.60383 | 5.9802 6.8398 | −0.141 | 0.0015 |
| Our DFT code | r2scan+rvv10 | 500 | Pb4Ti4Si12Se36 | 26.627 | 14 | −262549.59256 | 5.9782 6.8291 | −0.224 | 0.0008 |
| Our DFT code | r2scan+rvv10 | 500 | Pb4Ti4Si12Se36 | 26.627 | 14 | −262549.60261 | 5.9845 6.8471 | −0.164 | 0.0025 |
| Our DFT code | r2scan+rvv10 | 500 | Pb4Ti4Si12Se36 | 26.684 | 14 | −262549.60693 | 5.9472 6.8123 | −0.205 | 0.0020 |
| Our DFT code | r2scan+rvv10 | 500 | Pb4Ti4Si12Se36 | 26.680 | 14 | −262549.60693 | 5.9490 6.8138 | −0.200 | 0.0025 |
| Our DFT code | r2scan+rvv10 | 500 | Pb4Ti4Si12Se36 | 27.168 | 14 | −262549.20965 | 5.6751 6.6003 | −0.729 | 0.0010 |
| Our DFT code | r2scan+rvv10 | 500 | Pb4Ti4Si12Se36 | 27.195 | 14 | −262549.21098 | 5.6545 6.5900 | −0.729 | 0.0012 |
| Our DFT code | r2scan+rvv10 | 500 | Pb4Ti4Si12Se36 | 27.849 | 14 | −262548.08226 | 5.3722 6.3325 | −1.259 | 0.0020 |
| Our DFT code | r2scan+rvv10 | 500 | Pb4Ti4Si12Se36 | 27.999 | 14 | −262548.09190 | 5.3031 6.2760 | −1.285 | 0.0015 |
| Our DFT code | r2scan+rvv10 | 500 | Pb4Ti4Si12Se36 | 27.969 | 14 | −262548.09482 | 5.3140 6.2889 | −1.271 | 0.0021 |
| Our DFT code | r2scan+rvv10 | 500 | Pb4Ti4Si12Se36 | 28.713 | 14 | −262546.58441 | 5.0622 6.0226 | −1.602 | 0.0094 |
| Our DFT code | r2scan+rvv10 | 500 | Pb4Ti4Si12Se36 | 28.427 | 14 | −262546.62132 | 5.2069 6.1559 | −1.399 | 0.0096 |
| Our DFT code | r2scan+rvv10 | 500 | Pb4Ti4Si12Se36 | 28.384 | 14 | −262546.62555 | 5.2278 6.1821 | −1.351 | 0.0070 |
| Our DFT code | r2scan+rvv10 | 500 | Pb4Ti4Si12Se36 | 28.746 | 14 | −262545.15090 | 5.1268 6.0913 | −1.492 | 0.0079 |
| Our DFT code | r2scan+rvv10 | 500 | Pb4Ti4Si12Se36 | 28.534 | 14 | −262545.26400 | 5.2441 6.1292 | −1.082 | 0.0090 |
| Our DFT code | r2scan+rvv10 | 500 | Pb4Ti4Si12Se36 | 27.792 | 14 | −262545.25404 | 5.5635 6.3909 | −0.757 | 0.0093 |
| Our DFT code | r2scan+rvv10 | 500 | Pb4Ti4Si12Se36 | 28.060 | 14 | −262545.36652 | 5.4331 6.2946 | −0.926 | 0.0057 |
| Our DFT code | r2scan+rvv10 | 500 | Pb4Ti4Si12Se36 | 27.899 | 14 | −262545.56136 | 5.4989 6.3381 | −1.010 | 0.0057 |
| Our DFT code | r2scan+rvv10 | 500 | Pb4Ti4Si12Se36 | 27.538 | 14 | −262545.87682 | 5.7135 6.4641 | −0.888 | 0.0098 |
| Our DFT code | r2scan+rvv10 | 500 | Pb4Ti4Si12Se36 | 27.135 | 14 | −262546.02425 | 5.9221 6.6529 | −0.520 | 0.0069 |
| Our DFT code | r2scan+rvv10 | 500 | Pb4Ti4Si12Se36 | 27.454 | 14 | −262546.09325 | 5.7679 6.5182 | −0.695 | 0.0056 |
| Our DFT code | r2scan+rvv10 | 500 | Pb4Ti4Si12Se36 | 27.676 | 14 | −262546.11819 | 5.6717 6.4112 | −0.684 | 0.0069 |
| Our DFT code | r2scan+rvv10 | 500 | Pb4Ti4Si12Se36 | 27.619 | 14 | −262546.12133 | 5.6986 6.4378 | −0.687 | 0.0059 |
| Our DFT code | r2scan+rvv10 | 500 | Pb4Ti4Si12Se36 | 27.586 | 14 | −262546.12165 | 5.7126 6.4509 | −0.682 | 0.0034 |
| Our DFT code | r2scan+rvv10 | 500 | Pb4Ti4Si12Se36 | 27.549 | 14 | −262546.12159 | 5.7311 6.4663 | −0.669 | 0.0063 |
| Our DFT code | r2scan+rvv10 | 500 | Pb4Ti4Si12Se36 | 28.184 | 14 | −262547.36327 | 5.2591 6.2202 | −1.352 | 0.0043 |
| Our DFT code | r2scan+rvv10 | 500 | Pb4Ti4Si12Se36 | 28.252 | 14 | −262547.36528 | 5.2243 6.1884 | −1.412 | 0.0043 |
| Our DFT code | r2scan+rvv10 | 500 | Pb4Ti4Si12Se36 | 28.572 | 14 | −262545.90393 | 5.1836 6.1396 | −1.412 | 0.0040 |
| Our DFT code | r2scan+rvv10 | 500 | Pb4Ti4Si12Se36 | 28.545 | 14 | −262545.90431 | 5.1950 6.1458 | −1.405 | 0.0037 |
| Our DFT code | r2scan+rvv10 | 500 | Pb4Ti4Si12Se36 | 28.111 | 14 | −262547.73968 | 5.2695 6.2385 | −1.348 | 0.0085 |
| Our DFT code | r2scan+rvv10 | 500 | Pb4Ti4Si12Se36 | 28.320 | 14 | −262546.98494 | 5.2280 6.1730 | −1.389 | 0.0100 |
